# A search for the whole electrode reaction for F1-3: KTl2Zn12Ag6Au3F36

Its self-consistent runs, the preliminary ones and those for corrections included. Energies and band edges depend on the cutoff and k-points, and different programs and functionals share no zero
| Program | Functional | Cutoff (eV) | Cell | Å³/atom | k-points | Energy (eV) | Pressure (GPa) | Largest force (eV/Å) |
| --- | --- | --- | --- | --- | --- | --- | --- | --- |
| VASP | r2scan+rvv10 (spin) | 500 | Ag1Au7 | 17.760 | 8 | −364.59059 |  | 0.0000 |
| VASP | r2scan+rvv10 | 600 | Ag1Au7 | 17.318 | 8 | −364.68703 | −0.033 | 0.0000 |
| VASP | r2scan+rvv10 (spin) | 500 | Ag1Au7 | 17.318 | 16 | −364.86105 |  | 0.0000 |
| VASP | r2scan+rvv10 | 500 | Ag1Au7 | 17.318 | 16 | −364.86104 |  | 0.0000 |
| VASP | r2scan+rvv10 | 600 | Ag1Au7 | 17.318 | 20 | −364.96499 | −0.861 | 0.0000 |
| VASP | r2scan+rvv10 (spin) | 500 | Zn2F4 | 11.515 | 15 | −43.90478 |  | 0.0088 |
| VASP | r2scan+rvv10 | 600 | Zn2F4 | 11.451 | 12 | −43.88317 | −0.113 | 0.0015 |
| VASP | r2scan+rvv10 | 600 | Zn2F4 | 11.451 | 42 | −43.88317 | −0.083 | 0.0017 |
| VASP | r2scan+rvv10 (spin) | 500 | Tl4Ag8F20 | 13.678 | 8 | −469.06213 |  | 0.0756 |
| VASP | r2scan+rvv10 | 600 | Tl4Ag8F20 | 13.408 | 8 | −469.18582 | −0.019 | 0.0044 |
| VASP | r2scan+rvv10 | 600 | Tl4Ag8F20 | 13.408 | 22 | −469.18311 | −0.039 | 0.0040 |
| VASP | r2scan+rvv10 | 600 | Tl4Ag8F20 | 13.408 | 16 | −469.18310 | −0.041 | 0.0040 |
| VASP | r2scan+rvv10 (spin) | 500 | Zn2Ag2F6 | 12.443 | 10 | −91.80121 |  | 0.0285 |
| VASP | r2scan+rvv10 | 600 | Zn2Ag2F6 | 12.251 | 6 | −91.81609 | −0.014 | 0.0110 |
| VASP | r2scan+rvv10 | 600 | Zn2Ag2F6 | 12.251 | 28 | −91.81683 | −0.016 | 0.0111 |
| VASP | r2scan+rvv10 (spin) | 500 | K1Zn1F3 | 13.207 | 10 | −39.43371 |  | 0.0000 |
| VASP | r2scan+rvv10 | 600 | K1Zn1F3 | 13.108 | 8 | −39.42547 | −0.063 | 0.0000 |
| VASP | r2scan+rvv10 | 600 | K1Zn1F3 | 13.108 | 28 | −39.42582 | −0.052 | 0.0000 |
| VASP | r2scan+rvv10 (spin) | 500 | Zn1Tl1F3 | 13.950 | 10 | −81.40944 |  | 0.0000 |
| VASP | r2scan+rvv10 | 600 | Zn1Tl1F3 | 13.804 | 8 | −81.40357 | −0.002 | 0.0000 |
| VASP | r2scan+rvv10 | 600 | Zn1Tl1F3 | 13.804 | 20 | −81.40220 | 0.023 | 0.0000 |
| VASP | r2scan+rvv10 (spin) | 500 | Li3Au1 | 15.498 | 8 | −63.04954 |  | 0.0000 |
| VASP | r2scan+rvv10 | 600 | Li3Au1 | 15.122 | 10 | −63.08870 | 0.014 | 0.0000 |
| VASP | r2scan+rvv10 | 600 | Li3Au1 | 15.122 | 72 | −63.06380 | −0.080 | 0.0000 |
| VASP | r2scan+rvv10 (spin) | 500 | Li1F1 | 8.176 | 20 | −13.27824 |  | 0.0000 |
| VASP | r2scan+rvv10 | 600 | Li1F1 | 7.865 | 16 | −13.28396 | 0.098 | 0.0000 |
| VASP | r2scan+rvv10 | 600 | Li1F1 | 7.865 | 56 | −13.28395 | −0.220 | 0.0000 |
| VASP | r2scan+rvv10 (spin) | 500 | Li26Tl6 | 18.381 | 3 | −428.03733 |  | 0.1076 |
| VASP | r2scan+rvv10 | 600 | Li26Tl6 | 18.016 | 3 | −428.42109 | 0.024 | 0.0071 |
| VASP | r2scan+rvv10 | 600 | Li26Tl6 | 18.016 | 10 | −428.09430 | −0.121 | 0.0305 |
| VASP | r2scan+rvv10 (spin) | 500 | Li2Zn2 | 14.240 | 10 | −25.86136 |  | 0.0000 |
| VASP | r2scan+rvv10 | 600 | Li2Zn2 | 14.127 | 10 | −25.86707 | −0.041 | 0.0000 |
| VASP | r2scan+rvv10 (spin) | 500 | Li2Zn2 | 14.127 | 22 | −25.86772 |  | 0.0000 |
| VASP | r2scan+rvv10 | 500 | Li2Zn2 | 14.127 | 22 | −25.86772 |  | 0.0000 |
| VASP | r2scan+rvv10 | 600 | Li2Zn2 | 14.127 | 73 | −25.89588 | −0.266 | 0.0000 |
| VASP | r2scan+rvv10 (spin) | 500 | Zn1Ag1Li2 | 15.149 | 8 | −35.94102 |  | 0.0000 |
| VASP | r2scan+rvv10 (spin) | 600 | Zn1Ag1Li2 | 14.956 | 10 | −35.99622 | 0.006 | 0.0000 |
| VASP | r2scan+rvv10 | 500 | Zn1Ag1Li2 | 14.956 | 20 | −36.03407 |  | 0.0000 |
| VASP | r2scan+rvv10 (spin) | 500 | Zn1Ag1Li2 | 14.956 | 20 | −36.03407 |  | 0.0000 |
| VASP | r2scan+rvv10 (spin) | 600 | Zn1Ag1Li2 | 14.956 | 72 | −36.05594 | −0.057 | 0.0000 |
| VASP | r2scan+rvv10 (spin) | 600 | Zn1Ag1Li2 | 14.956 | 72 | −36.05594 | −0.062 | 0.0000 |
| VASP | r2scan+rvv10 (spin) | 500 | Li30Au8 | 16.214 | 3 | −528.86465 |  | 0.0640 |
| VASP | r2scan+rvv10 | 600 | Li30Au8 | 16.251 | 4 | −529.34569 | −0.006 | 0.0126 |
| VASP | r2scan+rvv10 | 600 | Li30Au8 | 16.251 | 10 | −529.28456 | −0.121 | 0.0287 |
| VASP | r2scan+rvv10 (spin) | 500 | Li4Zn2Ag1 | 14.985 | 8 | −52.89328 |  | 0.1145 |
| VASP | r2scan+rvv10 (spin) | 600 | Li4Zn2Ag1 | 14.867 | 16 | −53.07494 | 0.038 | 0.0012 |
| VASP | r2scan+rvv10 (spin) | 600 | Li4Zn2Ag1 | 14.867 | 16 | −53.07494 | 0.037 | 0.0012 |
| VASP | r2scan+rvv10 (spin) | 500 | Li4Zn2Ag1 | 14.867 | 32 | −53.05278 |  | 0.1103 |
| VASP | r2scan+rvv10 | 500 | Li4Zn2Ag1 | 14.867 | 32 | −53.05278 |  | 0.1115 |
| VASP | r2scan+rvv10 | 600 | Li4Zn2Ag1 | 14.867 | 58 | −53.08127 | −0.052 | 0.0928 |
| VASP | r2scan+rvv10 (spin) | 500 | Li16Ag10 | 16.644 | 4 | −255.78472 |  | 0.0268 |
| VASP | r2scan+rvv10 | 600 | Li16Ag10 | 16.288 | 4 | −256.07207 | 0.005 | 0.0150 |
| VASP | r2scan+rvv10 (spin) | 500 | Li16Ag10 | 16.288 | 8 | −255.66946 |  | 0.0608 |
| VASP | r2scan+rvv10 | 500 | Li16Ag10 | 16.288 | 8 | −255.66945 |  | 0.0631 |
| VASP | r2scan+rvv10 | 600 | Li16Ag10 | 16.288 | 10 | −255.95654 | 0.003 | 0.0563 |
| VASP | r2scan+rvv10 (spin) | 500 | Ag1Zn3Li4 | 14.665 | 9 | −61.67209 |  | 0.0511 |
| VASP | r2scan+rvv10 | 600 | Ag1Zn3Li4 | 14.471 | 15 | −62.09019 | −0.080 | 0.0080 |
| VASP | r2scan+rvv10 (spin) | 500 | Ag1Zn3Li4 | 14.471 | 30 | −61.86085 |  | 0.0770 |
| VASP | r2scan+rvv10 | 500 | Ag1Zn3Li4 | 14.471 | 30 | −61.86086 |  | 0.0753 |
| VASP | r2scan+rvv10 | 600 | Ag1Zn3Li4 | 14.471 | 50 | −61.92623 | 0.136 | 0.0126 |
| VASP | r2scan+rvv10 (spin) | 500 | Ag1Au1Li4Zn2 | 14.892 | 9 | −103.75874 |  | 0.0518 |
| VASP | r2scan+rvv10 | 600 | Ag1Au1Li4Zn2 | 14.621 | 15 | −103.96373 | −0.122 | 0.0120 |
| VASP | r2scan+rvv10 | 600 | Ag1Au1Li4Zn2 | 14.611 | 15 | −103.96371 | −0.014 | 0.0009 |
| VASP | r2scan+rvv10 (spin) | 500 | Ag1Au1Li4Zn2 | 14.611 | 30 | −103.71782 |  | 0.0116 |
| VASP | r2scan+rvv10 | 500 | Ag1Au1Li4Zn2 | 14.611 | 30 | −103.71782 |  | 0.0091 |
| VASP | r2scan+rvv10 | 600 | Ag1Au1Li4Zn2 | 14.611 | 50 | −103.75964 | 0.161 | 0.0078 |
| VASP | r2scan+rvv10 (spin) | 500 | K1 | 78.046 | 8 | −8.09404 |  | 0.0000 |
| VASP | r2scan+rvv10 (spin) | 600 | K1 | 74.978 | 16 | −8.14688 | 0.006 | 0.0000 |
| VASP | r2scan+rvv10 (spin) | 600 | K1 | 75.105 | 16 | −8.14689 | 0.002 | 0.0000 |
| VASP | r2scan+rvv10 | 600 | K1 | 74.978 | 56 | −8.15328 | −0.002 | 0.0000 |
| VASP | r2scan+rvv10 (spin) | 500 | Li3Tl1 | 18.099 | 8 | −65.79491 |  | 0.0000 |
| VASP | r2scan+rvv10 (spin) | 600 | Li3Tl1 | 18.146 | 10 | −65.77781 | −0.000 | 0.0000 |
| VASP | r2scan+rvv10 (spin) | 600 | Li3Tl1 | 18.147 | 10 | −65.77781 | −0.007 | 0.0000 |
| VASP | r2scan+rvv10 | 600 | Li3Tl1 | 18.146 | 72 | −65.81104 | −0.150 | 0.0000 |
| VASP | r2scan+rvv10 (spin) | 500 | Li3Zn4 | 13.921 | 8 | −47.61748 |  | 0.0573 |
| VASP | r2scan+rvv10 | 600 | Li3Zn4 | 13.824 | 16 | −47.61043 | −0.008 | 0.0029 |
| VASP | r2scan+rvv10 (spin) | 500 | Li3Zn4 | 13.824 | 35 | −47.55811 |  | 0.0863 |
| VASP | r2scan+rvv10 | 500 | Li3Zn4 | 13.824 | 35 | −47.55811 |  | 0.0863 |
| VASP | r2scan+rvv10 | 600 | Li3Zn4 | 13.824 | 58 | −47.57448 | −0.103 | 0.1068 |
| VASP | r2scan+rvv10 (spin) | 500 | Li3Zn2Ag2 | 15.093 | 18 | −67.87806 |  | 0.0454 |
| VASP | r2scan+rvv10 | 600 | Li3Zn2Ag2 | 14.956 | 25 | −67.89489 | 0.061 | 0.0037 |
| VASP | r2scan+rvv10 (spin) | 500 | Li3Zn2Ag2 | 14.956 | 69 | −67.83851 |  | 0.0866 |
| VASP | r2scan+rvv10 | 500 | Li3Zn2Ag2 | 14.956 | 69 | −67.83851 |  | 0.0871 |
| VASP | r2scan+rvv10 | 600 | Li3Zn2Ag2 | 14.956 | 134 | −67.88329 | −0.159 | 0.0515 |
| VASP | r2scan+rvv10 (spin) | 500 | Zn1Au1Li2 | 14.715 | 10 | −67.66255 |  | 0.0000 |
| VASP | r2scan+rvv10 | 600 | Zn1Au1Li2 | 14.367 | 10 | −67.68089 | 0.030 | 0.0000 |
| VASP | r2scan+rvv10 (spin) | 500 | Zn1Au1Li2 | 14.367 | 22 | −67.70905 |  | 0.0000 |
| VASP | r2scan+rvv10 | 500 | Zn1Au1Li2 | 14.367 | 22 | −67.70904 |  | 0.0000 |
| VASP | r2scan+rvv10 | 600 | Zn1Au1Li2 | 14.367 | 72 | −67.72073 | 0.326 | 0.0000 |
